# A shear to the peak of the stress for S12: FrMnCl3

Its self-consistent runs, the preliminary ones and those for corrections included. Energies and band edges depend on the cutoff and k-points, and different programs and functionals share no zero. A gap that is reported also takes in k-points off these meshes
| Program | Functional | Cutoff (eV) | Cell | Å³/atom | k-points | Energy (eV) | Band edges on its mesh (eV) | Pressure (GPa) | Largest force (eV/Å) |
| --- | --- | --- | --- | --- | --- | --- | --- | --- | --- |
| Our DFT code | r2scan+rvv10 (spin) | 500 | Fr2Mn2Cl6 | 28.603 | 13 | −43764.54040 | 4.7725 8.2662 | −0.295 | 0.0337 |
| Our DFT code | r2scan+rvv10 (spin) | 500 | Fr2Mn2Cl6 | 28.338 | 13 | −43764.54508 | 4.8956 8.3437 | −0.005 | 0.0032 |
| Our DFT code | r2scan+rvv10 (spin) | 500 | Fr2Mn2Cl6 | 28.338 | 24 | −43764.54510 | 4.8955 8.3437 | −0.005 | 0.0032 |
| Our DFT code | r2scan+rvv10 (spin) | 500 | Fr2Mn2Cl6 | 28.338 | 36 | −43764.54404 | 4.9017 8.3452 | 0.006 | 0.0004 |
| Our DFT code | r2scan+rvv10 (spin) | 500 | Fr2Mn2Cl6 | 28.622 | 36 | −43764.54113 | 4.7994 8.2465 | −0.172 | 0.0010 |
| Our DFT code | r2scan+rvv10 (spin) | 500 | Fr2Mn2Cl6 | 28.622 | 36 | −43764.54111 | 4.7997 8.2466 | −0.172 | 0.0006 |
| Our DFT code | r2scan+rvv10 (spin) | 500 | Fr2Mn2Cl6 | 28.622 | 36 | −43764.53950 | 4.7857 8.2741 | −0.222 | 0.0007 |
| Our DFT code | r2scan+rvv10 (spin) | 500 | Fr2Mn2Cl6 | 28.347 | 36 | −43764.54404 | 4.8974 8.3423 | −0.004 | 0.0019 |
| Our DFT code | r2scan+rvv10 (spin) | 500 | Fr2Mn2Cl6 | 28.343 | 36 | −43764.54404 | 4.8994 8.3440 | 0.001 | 0.0008 |
| Our DFT code | r2scan+rvv10 (spin) | 500 | Fr2Mn2Cl6 | 28.357 | 36 | −43764.52859 | 4.9068 8.3452 | 0.041 | 0.0009 |
| Our DFT code | r2scan+rvv10 (spin) | 500 | Fr2Mn2Cl6 | 28.391 | 36 | −43764.52867 | 4.8932 8.3356 | 0.016 | 0.0007 |
| Our DFT code | r2scan+rvv10 (spin) | 500 | Fr2Mn2Cl6 | 28.415 | 36 | −43764.52870 | 4.8837 8.3274 | −0.001 | 0.0008 |
| Our DFT code | r2scan+rvv10 (spin) | 500 | Fr2Mn2Cl6 | 28.511 | 36 | −43764.47968 | 4.8664 8.3101 | 0.074 | 0.0015 |
| Our DFT code | r2scan+rvv10 (spin) | 500 | Fr2Mn2Cl6 | 28.601 | 36 | −43764.47991 | 4.8290 8.2835 | 0.002 | 0.0012 |
| Our DFT code | r2scan+rvv10 (spin) | 500 | Fr2Mn2Cl6 | 28.605 | 36 | −43764.47996 | 4.8270 8.2819 | −0.002 | 0.0019 |
| Our DFT code | r2scan+rvv10 (spin) | 500 | Fr2Mn2Cl6 | 28.796 | 36 | −43764.39954 | 4.7679 8.2383 | 0.056 | 0.0010 |
| Our DFT code | r2scan+rvv10 (spin) | 500 | Fr2Mn2Cl6 | 28.873 | 36 | −43764.39963 | 4.7367 8.2153 | −0.002 | 0.0016 |
| Our DFT code | r2scan+rvv10 (spin) | 500 | Fr2Mn2Cl6 | 28.875 | 36 | −43764.39955 | 4.7362 8.2148 | −0.003 | 0.0013 |
| Our DFT code | r2scan+rvv10 (spin) | 500 | Fr2Mn2Cl6 | 29.145 | 36 | −43764.28843 | 4.6393 8.1426 | 0.003 | 0.0003 |
| Our DFT code | r2scan+rvv10 (spin) | 500 | Fr2Mn2Cl6 | 29.145 | 36 | −43764.28701 | 4.6419 8.1431 | −0.001 | 0.0014 |
| Our DFT code | r2scan+rvv10 (spin) | 500 | Fr2Mn2Cl6 | 29.415 | 36 | −43764.14484 | 4.5394 8.0615 | −0.028 | 0.0015 |
| Our DFT code | r2scan+rvv10 (spin) | 500 | Fr2Mn2Cl6 | 29.383 | 36 | −43764.14285 | 4.5586 8.0730 | −0.002 | 0.0012 |
| Our DFT code | r2scan+rvv10 (spin) | 500 | Fr2Mn2Cl6 | 29.615 | 36 | −43763.97125 | 4.4715 7.9919 | −0.054 | 0.0016 |
| Our DFT code | r2scan+rvv10 (spin) | 500 | Fr2Mn2Cl6 | 29.548 | 36 | −43763.96782 | 4.5128 8.0198 | 0.009 | 0.0029 |
| Our DFT code | r2scan+rvv10 (spin) | 500 | Fr2Mn2Cl6 | 29.562 | 36 | −43763.96789 | 4.5088 8.0158 | 0.001 | 0.0014 |
| Our DFT code | r2scan+rvv10 (spin) | 500 | Fr2Mn2Cl6 | 29.727 | 36 | −43763.76550 | 4.4589 7.9525 | −0.031 | 0.0010 |
| Our DFT code | r2scan+rvv10 (spin) | 500 | Fr2Mn2Cl6 | 29.706 | 36 | −43763.76428 | 4.4777 7.9708 | 0.007 | 0.0000 |
| Our DFT code | r2scan+rvv10 (spin) | 500 | Fr2Mn2Cl6 | 29.829 | 36 | −43763.52552 | 4.4459 7.9186 | 0.011 | 0.0016 |
| Our DFT code | r2scan+rvv10 (spin) | 500 | Fr2Mn2Cl6 | 29.849 | 36 | −43763.52716 | 4.4408 7.9140 | 0.008 | 0.0021 |
| Our DFT code | r2scan+rvv10 (spin) | 500 | Fr2Mn2Cl6 | 29.972 | 36 | −43763.24144 | 4.4003 7.8565 | 0.028 | 0.0005 |
| Our DFT code | r2scan+rvv10 (spin) | 500 | Fr2Mn2Cl6 | 29.986 | 36 | −43763.24225 | 4.3911 7.8443 | 0.005 | 0.0016 |
| Our DFT code | r2scan+rvv10 (spin) | 500 | Fr2Mn2Cl6 | 30.106 | 36 | −43762.89715 | 4.3474 7.7641 | 0.033 | 0.0087 |
| Our DFT code | r2scan+rvv10 (spin) | 500 | Fr2Mn2Cl6 | 30.043 | 36 | −43762.88608 | 4.3540 7.7529 | 0.000 | 0.0053 |
| Our DFT code | r2scan+rvv10 (spin) | 500 | Fr2Mn2Cl6 | 30.084 | 36 | −43762.47363 | 4.3439 7.6512 | 0.059 | 0.0074 |
| Our DFT code | r2scan+rvv10 (spin) | 500 | Fr2Mn2Cl6 | 30.095 | 36 | −43762.46852 | 4.3277 7.6237 | −0.017 | 0.0082 |
| Our DFT code | r2scan+rvv10 (spin) | 500 | Fr2Mn2Cl6 | 30.097 | 36 | −43762.47618 | 4.3261 7.6189 | −0.013 | 0.0075 |
| Our DFT code | r2scan+rvv10 (spin) | 500 | Fr2Mn2Cl6 | 30.136 | 36 | −43762.04810 | 4.3388 7.4882 | 0.075 | 0.0055 |
| Our DFT code | r2scan+rvv10 (spin) | 500 | Fr2Mn2Cl6 | 30.335 | 36 | −43762.09390 | 4.2647 7.4183 | −0.046 | 0.0027 |
| Our DFT code | r2scan+rvv10 (spin) | 500 | Fr2Mn2Cl6 | 30.264 | 36 | −43762.09430 | 4.2803 7.4293 | −0.027 | 0.0099 |
| Our DFT code | r2scan+rvv10 (spin) | 500 | Fr2Mn2Cl6 | 30.071 | 36 | −43762.68595 | 4.3342 7.6874 | −0.004 | 0.0085 |
| Our DFT code | r2scan+rvv10 (spin) | 500 | Fr2Mn2Cl6 | 30.079 | 36 | −43762.68403 | 4.3385 7.6938 | −0.018 | 0.0114 |
| Our DFT code | r2scan+rvv10 (spin) | 500 | Fr2Mn2Cl6 | 30.181 | 36 | −43762.28371 | 4.3060 7.5216 | −0.023 | 0.0068 |
| Our DFT code | r2scan+rvv10 (spin) | 500 | Fr2Mn2Cl6 | 30.127 | 36 | −43762.27711 | 4.3219 7.5367 | −0.004 | 0.0047 |
